# Self-consistent phonons for S1: Rb2Sr2AsN

Its self-consistent runs, the preliminary ones and those for corrections included. Energies and band edges depend on the cutoff and k-points, and different programs and functionals share no zero. A gap that is reported also takes in k-points off these meshes
| Program | Functional | Cutoff (eV) | Cell | Å³/atom | k-points | Energy (eV) | Band edges on its mesh (eV) | Pressure (GPa) | Largest force (eV/Å) |
| --- | --- | --- | --- | --- | --- | --- | --- | --- | --- |
| Our DFT code | r2scan+rvv10 | 500 | Rb4Sr4As2N2 | 33.805 | 12 | −37824.18597 | 5.6234 5.8066 | −0.030 | 0.0085 |
| Our DFT code | r2scan+rvv10 | 500 | Rb4Sr4As2N2 | 33.803 | 18 | −37824.18835 | 5.6046 5.7982 | −0.002 | 0.0060 |
| Our DFT code | r2scan+rvv10 | 500 | Rb4Sr4As2N2 | 33.803 | 36 | −37824.18912 | 5.6269 5.7982 | −0.001 | 0.0061 |
| Our DFT code | r2scan+rvv10 | 500 | Rb4Sr4As2N2 | 33.803 | 45 | −37824.18847 | 5.6218 5.9660 | 0.002 | 0.0061 |
| Our DFT code | r2scan+rvv10 | 500 | Rb12Sr12As6N6 | 34.542 | 15 | −113470.91702 | 5.4480 5.7458 | 0.039 | 1.2139 |
| Our DFT code | r2scan+rvv10 | 500 | Rb12Sr12As6N6 | 34.542 | 15 | −113471.06557 | 5.4492 5.7686 | −0.078 | 1.4360 |
| Our DFT code | r2scan+rvv10 | 500 | Rb12Sr12As6N6 | 34.542 | 15 | −113471.00437 | 5.4645 5.7202 | 0.002 | 0.9618 |
| Our DFT code | r2scan+rvv10 | 500 | Rb12Sr12As6N6 | 34.542 | 15 | −113471.03647 | 5.4729 5.7619 | −0.037 | 1.4513 |
| Our DFT code | r2scan+rvv10 | 500 | Rb12Sr12As6N6 | 34.542 | 15 | −113471.39788 | 5.3607 5.7670 | 0.058 | 1.2187 |
| Our DFT code | r2scan+rvv10 | 500 | Rb12Sr12As6N6 | 34.542 | 15 | −113470.95506 | 5.4887 5.7375 | −0.292 | 1.7179 |
| Our DFT code | r2scan+rvv10 | 500 | Rb12Sr12As6N6 | 34.542 | 15 | −113470.79624 | 5.4380 5.7739 | −0.230 | 1.6263 |
| Our DFT code | r2scan+rvv10 | 500 | Rb12Sr12As6N6 | 34.542 | 15 | −113471.01387 | 5.4395 5.7295 | −0.207 | 1.1065 |
| Our DFT code | r2scan+rvv10 | 500 | Rb12Sr12As6N6 | 34.542 | 15 | −113470.95259 | 5.4788 5.7359 | −0.093 | 1.1039 |
| Our DFT code | r2scan+rvv10 | 500 | Rb12Sr12As6N6 | 34.542 | 15 | −113470.71874 | 5.4674 5.7439 | 0.133 | 2.8729 |
| Our DFT code | r2scan+rvv10 | 500 | Rb12Sr12As6N6 | 34.542 | 15 | −113471.15088 | 5.4983 5.7294 | −0.186 | 1.2522 |
| Our DFT code | r2scan+rvv10 | 500 | Rb12Sr12As6N6 | 34.542 | 15 | −113471.09182 | 5.4800 5.7815 | −0.459 | 1.1168 |
| Our DFT code | r2scan+rvv10 | 500 | Rb12Sr12As6N6 | 34.542 | 15 | −113471.37355 | 5.5071 5.7480 | −0.064 | 1.0893 |
| Our DFT code | r2scan+rvv10 | 500 | Rb12Sr12As6N6 | 34.542 | 15 | −113471.20608 | 5.4949 5.7487 | −0.090 | 1.2488 |
